# Powder patterns and thermal motion: NaB4SbF16, polymorph F2

DFT here is VASP in r²SCAN+rVV10.

The nominal charges in NaB4SbF16 are Na +1, B +3, Sb +3 and F -1.

Conventional cell of polymorph F2 in DFT, without thermal expansion
Polymorph F2's values are those of ordering F2-1 (P1, 44 atoms) alone. It stands for 100% of the weight at 300 K, which is its own and that of any other orderings that weren't calculated and are assigned to it. It is periodic, so disorder among the sites isn't included.
| Space group | a (Å) | b | c | α (°) | β | γ |
| --- | --- | --- | --- | --- | --- | --- |
| P1 | 4.706 | 9.489 | 12.279 | 97.8 | 90.1 | 90.9 |

Its highest X-ray peaks from 2θ = 3.1° to 70°, simulated for a wavelength of 1.5406 Å and lines 0.12° wide, each given by the reflection that adds the most at its top, and how far the learned potential's own cell would shift that
| h k l | d (Å) | 2θ (°) | Peak's height (highest = 100) | Shift in 2θ (°) |
| --- | --- | --- | --- | --- |
| 0 1 0 | 9.400 | 9.40 | 89 | −0.09 |
| 0 1 −2 | 5.455 | 16.23 | 40 | −0.24 |
| 1 0 −1 | 4.395 | 20.19 | 100 | −0.50 |
| −1 1 1 | 3.931 | 22.60 | 74 | −0.33 |
| 0 2 2 | 3.497 | 25.45 | 53 | −0.15 |
| 0 1 −4 | 3.016 | 29.60 | 61 | −0.39 |

Mean square displacements in F2 at 300 K, in the learned potential (Å²)
| B | F | Na | Sb |
| --- | --- | --- | --- |
| 0.0244 | 0.0420 | 0.0241 | 0.0172 |

Limits and warnings
Texture, absorption, anomalous scattering and diffuse scattering are left out.
No thermal expansion could be calculated for F2, so its cell is the static one, and a warm sample's lines would shift.
Each ordering is periodic, so lines that come only from its order would be weaker, broader or absent in a disordered sample.
Neutrons are strongly absorbed by natural B, and that absorption is left out.
With the force constants interpolated between the supercell's own wave vectors, F2 has imaginary modes down to 0.40i THz, which are left out of any sum that meets them. At q = (1/21, −2/21, 1/7) in the conventional cell's reciprocal axes, interpolation gives 0.40i THz, and a supercell that holds that wave vector gives 0.31 THz. So that mode is an artefact of the interpolation. False softness tends to overstate the atoms' thermal motion, and makes other values that hang on the lowest modes less sure.
In F2 53% of the rms force at 300 K isn't harmonic, so its values at that temperature and above are rough.
No separate long-range electric term is added to the phonons, so the splitting of longitudinal from transverse optical modes is missing at Γ and rough near it.
